# Powder patterns and thermal motion: Rb3Li2Tl2Ag2Sb9O27, polymorph S6

DFT here is VASP in r²SCAN+rVV10.

The nominal charges in Rb3Li2Tl2Ag2Sb9O27 are Rb +1, Li +1, Tl +1, Ag +1, Sb +5 and O -2.

Conventional cell of polymorph S6 at 300 K, from DFT's static cell and the learned potential's expansion by zero-point and thermal motion together
| Space group | a (Å) | b | c | α (°) | β | γ |
| --- | --- | --- | --- | --- | --- | --- |
| P1 | 8.543 | 9.099 | 9.574 | 86.6 | 80.9 | 64.7 |

Its highest X-ray peaks from 2θ = 3.1° to 70°, simulated for a wavelength of 1.5406 Å and lines 0.12° wide, each given by the reflection that adds the most at its top, and how far the learned potential's own cell would shift that
| h k l | d (Å) | 2θ (°) | Peak's height (highest = 100) | Shift in 2θ (°) |
| --- | --- | --- | --- | --- |
| 1 0 1 | 6.420 | 13.78 | 33 | −0.01 |
| 2 0 −1 | 3.373 | 26.40 | 100 | 0.11 |
| 2 0 2 | 3.210 | 27.77 | 71 | −0.02 |
| 0 0 3 | 3.151 | 28.30 | 93 | 0.18 |
| 2 3 1 | 2.836 | 31.52 | 42 | 0.20 |
| 0 3 −1 | 2.639 | 33.94 | 36 | 0.12 |

Mean square displacements in S6 at 300 K, in the learned potential (Å²)
| Li | O | Rb | Ag | Sb | Tl |
| --- | --- | --- | --- | --- | --- |
| 0.0122 | 0.0080 | 0.0184 | 0.0190 | 0.0050 | 0.0264 |

Limits and warnings
Texture, absorption, anomalous scattering and diffuse scattering are left out.
With the force constants interpolated between the supercell's own wave vectors, S6 has imaginary modes down to 0.57i THz, which are left out of any sum that meets them. At q = (−1/12, 1/6, 1/12) in the conventional cell's reciprocal axes, interpolation gives 0.57i THz, and a supercell that holds that wave vector gives 0.42 THz. So that mode is an artefact of the interpolation. False softness tends to overstate the atoms' thermal motion, and makes other values that hang on the lowest modes less sure.
For Tl in S6 54% of the rms force isn't harmonic at 300 K, so that element's motion is rough from there.
No separate long-range electric term is added to the phonons, so the splitting of longitudinal from transverse optical modes is missing at Γ and rough near it.
